# Tests for magnetic moments: SrLi2ThO4

The nominal charges in SrLi2ThO4 are Sr +2, Li +1, Th +4 and O -2.

Our DFT code, spin-polarised r²SCAN, polymorph S2, seeded moments: parallel (some lines and columns)
Crystal: 32 atoms, lattice volume = 461.109 Å³
Starting moments: Σ|m| = 32 μB on 32 of 32 sites
SCF iter   1: F=-77987.161031 eV  dr2=1.42e1  M=0.000 μB ∫|m|=4.257 μB
SCF iter   2: F=-77989.333003 eV  dr2=7.89e0  M=0.000 μB ∫|m|=3.113 μB
SCF iter  10: F=-77991.440901 eV  dr2=6.96e-5  M=0.000 μB ∫|m|=0.064 μB
SCF iter  18: F=-77991.441093 eV  dr2=1.18e-11  M=0.000 μB ∫|m|=0.000 μB
SCF converged after 18 iterations
Magnetization: 0.0000 μB (104.0000 up, 104.0000 down)
Absolute magnetization: 0.0000 μB (∫|ρ↑−ρ↓|, with the PAW one-centre terms)
E sigma→0 (E₀):  -77991.441093 eV

Our DFT code, spin-polarised r²SCAN, polymorph S2, seeded moments: opposed 1 (some lines and columns)
Crystal: 32 atoms, lattice volume = 461.109 Å³
Starting moments: Σ|m| = 32 μB on 32 of 32 sites
SCF iter   1: F=-77986.314949 eV  dr2=1.41e1  M=0.000 μB ∫|m|=5.786 μB
SCF iter   2: F=-77988.841987 eV  dr2=7.84e0  M=0.000 μB ∫|m|=4.619 μB
SCF iter  10: F=-77991.440789 eV  dr2=2.20e-4  M=0.000 μB ∫|m|=0.058 μB
SCF iter  19: F=-77991.441093 eV  dr2=8.12e-12  M=0.000 μB ∫|m|=0.000 μB
SCF converged after 19 iterations
Magnetization: 0.0000 μB (104.0000 up, 104.0000 down)
Absolute magnetization: 0.0000 μB (∫|ρ↑−ρ↓|, with the PAW one-centre terms)
E sigma→0 (E₀):  -77991.441093 eV

Our DFT code, spin-polarised r²SCAN, polymorph S2, seeded moments: opposed 2 (some lines and columns)
Crystal: 32 atoms, lattice volume = 461.109 Å³
Starting moments: Σ|m| = 32 μB on 32 of 32 sites
SCF iter   1: F=-77986.496992 eV  dr2=1.41e1  M=0.000 μB ∫|m|=4.985 μB
SCF iter   2: F=-77988.962559 eV  dr2=7.85e0  M=0.000 μB ∫|m|=3.937 μB
SCF iter  10: F=-77991.440787 eV  dr2=1.77e-4  M=0.000 μB ∫|m|=0.064 μB
SCF iter  19: F=-77991.441093 eV  dr2=1.05e-11  M=0.000 μB ∫|m|=0.000 μB
SCF converged after 19 iterations
Magnetization: 0.0000 μB (104.0000 up, 104.0000 down)
Absolute magnetization: 0.0000 μB (∫|ρ↑−ρ↓|, with the PAW one-centre terms)
E sigma→0 (E₀):  -77991.441093 eV

Our DFT code, spin-polarised r²SCAN, polymorph S15, seeded moments: parallel (some lines and columns)
Crystal: 32 atoms, lattice volume = 408.482 Å³
Starting moments: Σ|m| = 32 μB on 32 of 32 sites
SCF iter   1: F=-77988.564291 eV  dr2=9.58e0  M=0.000 μB ∫|m|=4.134 μB
SCF iter   2: F=-77990.260011 eV  dr2=5.43e0  M=0.000 μB ∫|m|=2.947 μB
SCF iter  10: F=-77991.852480 eV  dr2=2.62e-5  M=0.000 μB ∫|m|=0.062 μB
SCF iter  18: F=-77991.852641 eV  dr2=1.07e-11  M=0.000 μB ∫|m|=0.000 μB
SCF converged after 18 iterations
Magnetization: 0.0000 μB (104.0000 up, 104.0000 down)
Absolute magnetization: 0.0000 μB (∫|ρ↑−ρ↓|, with the PAW one-centre terms)
E sigma→0 (E₀):  -77991.852641 eV

Our DFT code, spin-polarised r²SCAN, polymorph S15, seeded moments: opposed 1 (some lines and columns)
Crystal: 32 atoms, lattice volume = 408.482 Å³
Starting moments: Σ|m| = 32 μB on 32 of 32 sites
SCF iter   1: F=-77987.581526 eV  dr2=9.61e0  M=0.000 μB ∫|m|=5.782 μB
SCF iter   2: F=-77989.733258 eV  dr2=5.41e0  M=0.000 μB ∫|m|=4.523 μB
SCF iter  10: F=-77991.848860 eV  dr2=9.42e-6  M=0.000 μB ∫|m|=0.315 μB
SCF iter  19: F=-77991.852641 eV  dr2=1.10e-11  M=0.000 μB ∫|m|=0.000 μB
SCF converged after 19 iterations
Magnetization: 0.0000 μB (104.0000 up, 104.0000 down)
Absolute magnetization: 0.0000 μB (∫|ρ↑−ρ↓|, with the PAW one-centre terms)
E sigma→0 (E₀):  -77991.852641 eV

Our DFT code, spin-polarised r²SCAN, polymorph S15, seeded moments: opposed 2 (some lines and columns)
Crystal: 32 atoms, lattice volume = 408.482 Å³
Starting moments: Σ|m| = 32 μB on 32 of 32 sites
SCF iter   1: F=-77987.755725 eV  dr2=9.65e0  M=0.000 μB ∫|m|=4.683 μB
SCF iter   2: F=-77989.854883 eV  dr2=5.43e0  M=0.000 μB ∫|m|=3.653 μB
SCF iter  10: F=-77991.852435 eV  dr2=5.26e-5  M=0.000 μB ∫|m|=0.059 μB
SCF iter  19: F=-77991.852641 eV  dr2=1.04e-11  M=0.000 μB ∫|m|=0.000 μB
SCF converged after 19 iterations
Magnetization: 0.0000 μB (104.0000 up, 104.0000 down)
Absolute magnetization: 0.0000 μB (∫|ρ↑−ρ↓|, with the PAW one-centre terms)
E sigma→0 (E₀):  -77991.852641 eV
